# A search for surface states for F1: Mn2Si3S9O

Its self-consistent runs, the preliminary ones and those for corrections included. Energies and band edges depend on the cutoff and k-points, and different programs and functionals share no zero. A gap that is reported also takes in k-points off these meshes
| Program | Functional | Cutoff (eV) | Cell | Å³/atom | k-points | Energy (eV) | Band edges on its mesh (eV) | Pressure (GPa) | Largest force (eV/Å) |
| --- | --- | --- | --- | --- | --- | --- | --- | --- | --- |
| Our DFT code | r2scan+rvv10 (spin) | 500 | Mn2Si3O1S9 | 22.733 | 19 | −18448.49035 | 4.3236 6.0856 | −0.222 | 0.1709 |
| Our DFT code | r2scan+rvv10 (spin) | 500 | Mn2Si3O1S9 | 22.733 | 61 | −18448.49037 | 4.3005 6.0730 | −0.222 | 0.1709 |
| Our DFT code | r2scan+rvv10 (spin) | 500 | Mn2Si3O1S9 | 22.733 | 61 | −18448.49037 | 4.3005 6.0730 |  |  |
| Our DFT code | r2scan+rvv10 (spin) | 500 | S27Mn6Si9O3 | 35.578 | 5 | −55339.28022 |  | −0.619 | 3.9286 |
| Our DFT code | r2scan+rvv10 (spin) | 500 | Mn2Si3O1S9 | 22.733 | 19 | −18448.48880 | 4.3110 6.0730 | −0.220 | 0.1708 |
| Our DFT code | r2scan+rvv10 (spin) | 500 | S27Mn6Si9O3 | 35.578 | 34 | −55339.28191 |  | −0.623 | 3.9551 |
| Our DFT code | r2scan+rvv10 (spin) | 500 | Mn2Si3O1S9 | 22.733 | 290 | −18448.49037 | 4.3249 6.0742 | −0.222 | 0.1709 |
| Our DFT code | r2scan+rvv10 (spin) | 500 | Mn6S27Si9O3 | 39.039 | 5 | −55338.29386 |  | −0.531 | 2.6489 |
| Our DFT code | r2scan+rvv10 (spin) | 500 | Mn2Si3O1S9 | 22.733 | 19 | −18448.48892 | 4.3237 6.0857 | −0.220 | 0.1709 |
| Our DFT code | r2scan+rvv10 (spin) | 500 | Mn6S27Si9O3 | 39.039 | 29 | −55338.32288 |  | −0.533 | 2.6565 |
| Our DFT code | r2scan+rvv10 (spin) | 500 | Mn2Si3O1S9 | 22.733 | 309 | −18448.49037 | 4.3128 6.0750 | −0.222 | 0.1709 |
| Our DFT code | r2scan+rvv10 (spin) | 500 | S45Mn10Si15O5 | 37.914 | 5 | −92234.62288 |  | −0.391 | 2.9049 |
| Our DFT code | r2scan+rvv10 (spin) | 500 | Mn2Si3O1S9 | 22.733 | 28 | −18448.49038 | 4.3236 6.0857 | −0.222 | 0.1709 |
| Our DFT code | r2scan+rvv10 (spin) | 500 | S45Mn10Si15O5 | 37.914 | 22 | −92234.61453 |  | −0.386 | 2.9110 |
| Our DFT code | r2scan+rvv10 (spin) | 500 | Mn2Si3O1S9 | 22.733 | 316 | −18448.49037 | 4.3160 6.0730 | −0.222 | 0.1709 |
| Our DFT code | r2scan+rvv10 (spin) | 500 | Si15S45Mn10O5 | 36.657 | 5 | −92232.44198 |  | −0.516 | 3.2359 |
| Our DFT code | r2scan+rvv10 (spin) | 500 | Si15S45Mn10O5 | 36.657 | 22 | −92232.45788 |  | −0.525 | 3.2366 |
| Our DFT code | r2scan+rvv10 (spin) | 500 | Mn2Si3O1S9 | 22.733 | 296 | −18448.49037 | 4.3245 6.0730 | −0.222 | 0.1709 |
| Our DFT code | r2scan+rvv10 (spin) | 500 | Si9S27Mn6O3 | 45.939 | 4 | −55338.12218 |  | −0.138 | 0.6222 |
| Our DFT code | r2scan+rvv10 (spin) | 500 | Si9S27Mn6O3 | 45.939 | 11 | −55338.12721 |  | −0.133 | 0.6311 |
| Our DFT code | r2scan+rvv10 (spin) | 500 | Si9S27Mn6O3 | 45.939 | 22 | −55338.12728 |  | −0.133 | 0.6311 |
| Our DFT code | r2scan+rvv10 (spin) | 500 | Si15S45Mn10O5 | 36.657 | 11 | −92235.24113 |  | −0.133 | 0.2269 |
| Our DFT code | r2scan+rvv10 (spin) | 500 | Si15S45Mn10O5 | 36.657 | 22 | −92235.24116 |  | −0.133 | 0.2269 |
| Our DFT code | r2scan+rvv10 (spin) | 500 | Mn2Si3O1S9 | 22.733 | 14 | −18448.48875 | 4.3236 6.0857 | −0.220 | 0.1709 |
